# Thermoelectric transport: Na4MnSiPt2Pb4CSeF36, polymorph S87

The bands are VASP's, in r²SCAN, with a Hubbard U where the polymorph has one.

The nominal charges in Na4MnSiPt2Pb4CSeF36 are Na +1, Mn +4, Si +4, Pt +4, Pb +2, C +4, Se +4 and F -1.

Flat bands
The holes and the electrons of S87 have a mass over 30, so a band's Seebeck coefficient doesn't apply to them.

Spins
U − J is 2.5 eV on Mn d, as fixed by matching HSE06's moment in this compound. The moments were started parallel, which needn't be the lowest order, and the cell ended with 3.0 μB. That state is kept at every temperature. That parts the two spins' edges by 1 meV for holes and 607 meV for electrons. Once heat disorders the moments both spins would count alike, which can double a band's effective density of states and add up to (k/e) ln 2 to the size of its Seebeck coefficient.

No power factor or zT
Neither is given for holes and electrons, since their scattering wasn't calculated.
